# Thermal conductivity of the lattice: TaVCu18As3PO24, polymorph F1

The nominal charges in TaVCu18As3PO24 are Ta +5, V +5, Cu +1, As +5, P +5 and O -2.

Thermal conductivity of the lattice of polymorph F1, from three-phonon and isotope scattering in the learned potential (phono3py, relaxation times, with the terms between branches)
Polymorph F1 is an ensemble of orderings. The values are for ordering F1-7 (P1, 48 atoms), ordering F1-1 (P1, 48 atoms) and ordering F1-11 (P1, 48 atoms), which stand for 47%, 47% and 6% of its weight at 300 K, each for itself and for any uncalculated orderings that are assigned to it. Its values are their averages with those weights, scaled to add up to one, at every temperature, and a spread is their weighted standard deviation. Each is a periodic ordering, so disorder within a crystal isn't included.
| T (K) | Mean over directions (W/(m K)) | Share from coherence between branches | Spread among orderings |
| --- | --- | --- | --- |
| 100 | 2.14 | 10% | 0.070 |
| 200 | 1.30 | 31% | 0.034 |
| 300 | 1.09 | 45% | 0.023 |
| 600 | 0.917 | 67% | 0.011 |
| 900 | 0.874 | 77% | 0.0066 |

At 300 K, in W/(m K)
| Mean | Error bar | Along a in ordering F1-7 | Along b in ordering F1-7 | Along c in ordering F1-7 | Mean with 30 nm grains |
| --- | --- | --- | --- | --- | --- |
| 1.09 | ±0.21 | 0.952 | 1.12 | 1.08 | 0.904 |

Sources of the error bar of ordering F1-7, added in quadrature
| Source | Arithmetic | Change (W/(m K)) |
| --- | --- | --- |
| Mesh, carried on to an endless one | (1.076 − 1.012)/(∛(100/36) − 1) | 0.158 |
| Range of the constants | 0.911 − 1.012 | −0.101 |

Diffusivity κ/C and effusivity √(κC) of ordering F1-7, from the mean conductivity and the harmonic heat capacity
| T (K) | κ (W/(m K)) | C (MJ/(m³ K)) | Diffusivity (mm²/s) | Effusivity (W √s/(m² K)) |
| --- | --- | --- | --- | --- |
| 100 | 2.10 | 1.42 | 1.48 | 1730 |
| 300 | 1.08 | 2.47 | 0.436 | 1630 |
| 600 | 0.911 | 2.93 | 0.310 | 1630 |

The modes of ordering F1-7 at 300 K, with medians weighted by the heat carried as particles
| Median frequency (THz) | Speed (km/s) | Lifetime (ps) | Mean free path (nm) |
| --- | --- | --- | --- |
| 0.9 | 2.03 | 5.8 | 14 |

Anharmonicity of ordering F1-7
| T (K) | Width ÷ frequency, capped at 100%, mean by heat capacity | Heat capacity in overdamped modes | Anharmonic share of the rms force |
| --- | --- | --- | --- |
| 100 | 1.1% | 0.0% | 19% |
| 300 | 3.5% | 0.0% | 26% |
| 600 | 6.7% | 0.0% | 37% |

Limits and warnings
The bar is the mean's alone, and covers the mesh and the range of the third-order constants, but those constants weren't tested against DFT for ordering F1-7, ordering F1-1 or ordering F1-11. It doesn't cover the harmonic supercell's size, four-phonon scattering, the shift of frequencies with temperature or defects, which may matter more. The values along a, b and c understate the anisotropy: on the same mesh the principal values of ordering F1-7 at 300 K are 0.566, 1.10 and 1.57 W/(m K).
The error bar is the weighted mean of the orderings' own, which are 0.188 for ordering F1-7, 0.201 for ordering F1-1 and 0.532 for ordering F1-11.
In ordering F1-11 a coarser mesh changes the value at 300 K by −18%, so it isn't converged to better than that.
For these phonons DFT's structure of ordering F1-7 was relaxed afresh in the learned potential, which changed it by 5.6% in volume and up to 0.64 Å in an atom's place. The phonons are those of the result, which can differ from the search's structure too.
For these phonons DFT's structure of ordering F1-1 was relaxed afresh in the learned potential, which changed it by 5.7% in volume and up to 0.74 Å in an atom's place. The phonons are those of the result, which can differ from the search's structure too.
For these phonons DFT's structure of ordering F1-11 was relaxed afresh in the learned potential, which changed it by 5.2% in volume and up to 0.61 Å in an atom's place. The phonons are those of the result, which can differ from the search's structure too.
With the force constants interpolated between the supercell's own wave vectors, ordering F1-11 has imaginary modes down to 0.32i THz, which are left out of any sum that meets them. At q = (−2/11, 2/11, −1/11) in the conventional cell's reciprocal axes, interpolation gives 0.32i THz, and a supercell that holds that wave vector gives 0.40 THz. So that mode is an artefact of the interpolation. False softness tends to overstate the atoms' thermal motion, and makes other values that hang on the lowest modes less sure.
For Cu in ordering F1-7 48% of the rms force isn't harmonic at 600 K, so that element's motion is rough from there.
For Cu in ordering F1-1 47% of the rms force isn't harmonic at 600 K, so that element's motion is rough from there.
For Cu in ordering F1-11 48% of the rms force isn't harmonic at 600 K, so that element's motion is rough from there.
No separate long-range electric term is added to the phonons, so the splitting of longitudinal from transverse optical modes is missing at Γ and rough near it.
The values are for a perfect crystal, and assume that the phase survives at each temperature.

Wall time and hardware
The test of anharmonicity, the third-order constants and phono3py's three runs, in the learned potential, for ordering F1-7 (48 atoms in the cell): 1,492 s on one H100 and 20 CPU cores, both shared with up to five other calculations.
The test of anharmonicity, the third-order constants and phono3py's three runs, in the learned potential, for ordering F1-1 (48 atoms in the cell): 1,561 s on one H100 and 20 CPU cores, both shared with up to five other calculations.
The test of anharmonicity, the third-order constants and phono3py's three runs, in the learned potential, for ordering F1-11 (48 atoms in the cell): 1,559 s on one H100 and 20 CPU cores, both shared with up to five other calculations.




Further known sources of error: the mesh of k-points or wave vectors.